# The study of a defect in HSE06 for S1: Ga3CoCl6

Its self-consistent runs, the preliminary ones and those for corrections included. Energies and band edges depend on the cutoff and k-points, and different programs and functionals share no zero. A gap that is reported also takes in k-points off these meshes
| Program | Functional | Cutoff (eV) | Cell | Å³/atom | k-points | Energy (eV) | Band edges on its mesh (eV) | Pressure (GPa) | Largest force (eV/Å) |
| --- | --- | --- | --- | --- | --- | --- | --- | --- | --- |
| Our DFT code | r2scan+rvv10 | 500 | Co1Ga3Cl6 | 21.218 | 12 | −23005.64184 | 4.8809 6.9777 | −0.077 | 0.0415 |
| Our DFT code | r2scan+rvv10 | 500 | Co1Ga3Cl6 | 21.204 | 12 | −23005.64199 | 4.8862 6.9909 | 0.003 | 0.0071 |
| Our DFT code | r2scan+rvv10 | 500 | Co1Ga3Cl6 | 21.204 | 34 | −23005.64203 | 4.9080 6.9688 | 0.003 | 0.0071 |
| Our DFT code | r2scan (the frozen core as stored) | 500 | Co1Ga3Cl6 | 21.204 | 12 | −23013.85934 | 4.8939 7.0024 | 0.903 | 0.0291 |
| Our DFT code | r2scan (the frozen core as stored) | 500 | Co1Ga3Cl6 | 21.204 | 34 | −23013.85938 | 4.9153 6.9805 | 0.903 | 0.0291 |
| Our DFT code | r2scan (the frozen core as stored) | 500 | Co1Ga3Cl6 | 21.204 | 34 | −23013.85938 | 4.9153 6.9805 |  |  |
| Our DFT code | hse06 (the frozen core as stored) | 500 | Co1Ga3Cl6 | 21.204 | 12 | −22964.41512 | 4.1080 7.4999 |  |  |
| Our DFT code | r2scan (the frozen core as stored) | 500 | Co1Ga3Cl6 | 21.204 | 19 | −23013.85936 | 4.9092 7.0099 | 0.903 | 0.0291 |
| VASP | r2scan | 330 | Co1Ga3Cl6 | 21.204 | 19 | −94.07141 |  | 0.855 | 0.0266 |
| VASP | r2scan+rvv10 | 330 | Co1Ga3Cl6 | 21.204 | 19 | −91.44066 |  | −0.037 | 0.0194 |
| Our DFT code | r2scan | 500 | Co1Ga3Cl6 | 21.204 | 12 | −23013.86236 | 4.9004 7.0100 | 0.932 | 0.0261 |
| Our DFT code | r2scan | 500 | Co1Ga3Cl6 | 21.204 | 34 | −23013.86241 | 4.9219 6.9880 | 0.932 | 0.0261 |
| Our DFT code | r2scan | 500 | Co1Ga3Cl6 | 21.204 | 12 | −23013.86236 | 4.9004 7.0100 |  |  |
| Our DFT code | r2scan | 500 | Co1Ga3Cl6 | 21.204 | 19 | −23013.86238 | 4.9157 7.0174 |  |  |

Its other runs
| Program | Run | Functional | Cutoff or basis | Atoms | k-mesh | Charge | Energy (eV) | Levels round the gap (eV) |
| --- | --- | --- | --- | --- | --- | --- | --- | --- |
| VASP | supercell | pbesol | 300 eV | 50 | one point |  | −193.40820 | 2.043 2.057 3.710 3.761 |
| VASP | supercell | pbesol | 300 eV | 50 | one point | +1 | −196.82334 | 2.156 2.160 3.220 3.621 |
| VASP | supercell | pbesol | 300 eV | 50 | one point | -1 | −190.20922 | 2.361 3.405 3.723 3.878 |
| VASP | supercell | pbesol | 300 eV | 50 | one point | -1 | −190.21566 | 2.317 3.286 3.727 3.857 |
| VASP | supercell | pbesol | 300 eV | 50 | one point | -1 | −190.21701 | 2.312 3.241 3.723 3.852 |
| VASP | supercell | pbesol | 300 eV | 50 | one point | -1 | −190.20428 | 2.369 3.388 3.726 3.885 |
| VASP | supercell | pbesol | 300 eV | 50 | one point | -1 | −190.20935 | 2.344 3.371 3.731 3.881 |
| VASP | supercell | pbesol | 300 eV | 50 | one point |  | −193.75190 | 2.098 2.922 3.711 3.797; 2.158 2.253 3.666 3.787 |
| VASP | supercell | pbesol | 300 eV | 50 | one point |  | −193.74440 | 2.096 2.916 3.721 3.791; 2.163 2.274 3.672 3.780 |
| VASP | supercell | pbesol | 300 eV | 50 | one point |  | −193.75125 | 2.096 2.915 3.712 3.796; 2.156 2.258 3.660 3.785 |
| VASP | supercell | r2scan+rvv10 | 330 eV | 50 | one point |  | −457.25198 | 2.511 2.524 4.653 4.700 |
| VASP | supercell | r2scan+rvv10 | 330 eV | 50 | one point | +1 | −462.34604 | 2.593 2.605 4.052 4.473 |
| VASP | supercell | r2scan+rvv10 | 330 eV | 50 | one point | -1 | −454.20981 | 2.839 3.896 4.604 4.729 |
| VASP | supercell | r2scan+rvv10 | 330 eV | 50 | one point |  | −458.71916 | 2.541 3.288 4.473 4.683; 2.628 2.795 4.677 4.784 |
| VASP | supercell | pbesol | 300 eV | 50 | one point |  | −193.40778 | 2.040 2.054 3.709 3.760 |
| VASP | supercell | hse06 | 330 eV | 50 | one point | +1 | −226.52424 | 1.705 1.760 4.637 4.958 |
| VASP | supercell | hse06 | 330 eV | 50 | one point |  | −222.13536 | 1.654 1.676 5.198 5.242 |
| VASP | supercell | hse06 | 330 eV | 50 | one point |  | −223.00774 | 1.671 2.683 4.836 5.224; 1.767 1.886 5.228 5.330 |
| VASP | supercell | hse06 | 330 eV | 50 | one point | -1 | −218.08879 | 1.940 3.416 5.149 5.263 |
